# Phonons of NaI in DFT: Na3LiGa2Cu3Ag3I12

Calculated with VASP (r²SCAN+rVV10) and phonopy.

## The displacements

| Run | Atom | Displacement (Å) | Energy above the undisplaced cell (meV) | Restoring force over displacement (eV/Å²) | Electronic steps |
| --- | --- | --- | --- | --- | --- |
| 1 | Na 1 | 0.0000 −0.0190 −0.0063 | 0.37 | 1.205 | 10 |
| 2 | I 14 | 0.0000 −0.0190 −0.0063 | 0.43 | 2.139 | 10 |
| 3 | Na 1 | −0.0000 0.0190 0.0063 | 0.37 | 1.721 | 10 |
| 4 | I 14 | −0.0000 0.0190 0.0063 | 0.42 | 2.134 | 10 |

## The run that the report quotes

```
DAV:   4    -0.397383197561E+03    0.17073E-02   -0.14518E-02   292   0.810E-01    0.203E-01
DAV:   5    -0.397381896111E+03    0.13014E-02   -0.47424E-04   316   0.107E-01    0.561E-02
DAV:   6    -0.397381819150E+03    0.76960E-04   -0.17655E-05   336   0.251E-02    0.265E-02
DAV:   7    -0.397381803853E+03    0.15297E-04   -0.32977E-06   184   0.116E-02    0.346E-03
DAV:   8    -0.397381814496E+03   -0.10642E-04   -0.35375E-07   124   0.349E-03    0.116E-03
DAV:   9    -0.397381816209E+03   -0.17136E-05   -0.10762E-07   116   0.201E-03    0.468E-04
DAV:  10    -0.397381816229E+03   -0.20011E-07   -0.43571E-08   116   0.167E-03
   1 F= -.39738182E+03 E0= -.39738182E+03  d E =-.238793E-20
```

```
  FREE ENERGIE OF THE ION-ELECTRON SYSTEM (eV)
  ---------------------------------------------------
  free  energy   TOTEN  =      -397.38181623 eV

  energy  without entropy=     -397.38181623  energy(sigma->0) =     -397.38181623
 POSITION                                       TOTAL-FORCE (eV/Angst)
 -----------------------------------------------------------------------------------
     -0.00000     -6.38968     -9.58452         0.000853      0.001404      0.004450
     -0.00000     -3.19484     -6.38968         0.007829     -0.010575      0.001902
     -0.00000     -9.58452     -6.38968        -0.005993     -0.009995      0.005971
      0.00000     -6.38968     -3.19484         0.000723     -0.007358      0.002668
      6.38968     -6.38968     -9.58452        -0.001115      0.006479     -0.005720
      3.19484     -6.38968     -6.38968        -0.000520     -0.001071     -0.000332
      3.19484     -3.19484     -3.19484         0.003404     -0.007378     -0.000737
      3.19484     -9.58452     -3.19484        -0.006736     -0.005780     -0.000509
      6.38968     -6.38968     -3.19484        -0.001250     -0.001704     -0.007306
      3.19484     -3.19484     -9.58452         0.006828      0.005747     -0.000106
      3.19484     -9.58452     -9.58452        -0.002749      0.008495      0.001411
      6.38968     -3.19484     -6.38968         0.006979     -0.000231     -0.006222
      6.38968     -9.58452     -6.38968        -0.008326     -0.000212     -0.002672
     -0.00000     -6.40866     -6.39601         0.000179      0.040691      0.013238
      0.00000     -3.19484     -3.19484         0.000046     -0.003785     -0.003369
      0.00000     -0.00000     -0.00000        -0.000055     -0.001483      0.002111
      6.38968     -9.58452     -9.58452        -0.001104      0.000426     -0.000882
      6.38968     -6.38968     -6.38968         0.002824     -0.002489     -0.000006
      3.19484     -6.38968     -3.19484        -0.000942      0.000123     -0.000655
     -0.00000     -3.19484     -9.58452         0.000112     -0.001404      0.002229
      0.00000     -9.58452     -9.58452        -0.000174     -0.003592     -0.003398
      3.19484     -6.38968     -9.58452         0.001092      0.000509     -0.000977
      3.19484     -3.19484     -6.38968        -0.002651     -0.002029     -0.000041
      3.19484     -9.58452     -6.38968         0.002588     -0.002691      0.000129
      6.38968     -3.19484     -3.19484        -0.002791     -0.002376     -0.000215
      6.38968     -9.58452     -3.19484         0.000948      0.000279     -0.000963
 -----------------------------------------------------------------------------------
    total drift:                               -0.000165     -0.000583      0.000217
```

## Frequencies at the wave vectors that the supercell holds, in THz

(−0.308, −0.077, −0.462): 1.31 1.58 2.20 3.83 3.93 4.39

(−0.462, 0.385, 0.308): 1.59 1.88 2.29 3.66 3.91 4.76

Further known sources of error: the phonons' missing dipole–dipole term.
